# A comparison of methods: KRb4Mg9Au4H27 (part 2 of 2)

The nominal charges in KRb4Mg9Au4H27 are K +1, Rb +1, Mg +2, Au +1 and H -1.

VASP's OUTCAR for MgAu, relaxed in r2SCAN+D3(BJ)
  FREE ENERGIE OF THE ION-ELECTRON SYSTEM (eV)
  ---------------------------------------------------
  free  energy   TOTEN  =       -55.76681925 eV
  energy  without entropy=      -55.76394249  energy(sigma->0) =      -55.76538087
 Edisp (eV)   -0.48481
  in kB       4.13330     4.13330     4.13330    -0.00000    -0.00000     0.00000
  external pressure =        4.13 kB  Pullay stress =        0.00 kB
 VOLUME and BASIS-vectors are now :
 -----------------------------------------------------------------------------
  energy-cutoff  :      600.00
  volume of cell :       33.86
      direct lattice vectors                 reciprocal lattice vectors
     3.235122000  0.000000000  0.000000000     0.309107354  0.000000000  0.000000000
     0.000000000  3.235122000  0.000000000     0.000000000  0.309107354  0.000000000
     0.000000000  0.000000000  3.235122000     0.000000000  0.000000000  0.309107354
  length of vectors
     3.235122000  3.235122000  3.235122000     0.309107354  0.309107354  0.309107354

VASP's OUTCAR for MgAu, relaxed in r2SCAN+D4
  FREE ENERGIE OF THE ION-ELECTRON SYSTEM (eV)
  ---------------------------------------------------
  free  energy   TOTEN  =       -55.52723081 eV
  energy  without entropy=      -55.52439977  energy(sigma->0) =      -55.52581529
  Edisp (eV):   -0.23942
  in kB       3.75063     3.75063     3.75063    -0.00000    -0.00000    -0.00000
  external pressure =        3.75 kB  Pullay stress =        0.00 kB
 VOLUME and BASIS-vectors are now :
 -----------------------------------------------------------------------------
  energy-cutoff  :      600.00
  volume of cell :       34.30
      direct lattice vectors                 reciprocal lattice vectors
     3.248972000  0.000000000  0.000000000     0.307789664  0.000000000  0.000000000
     0.000000000  3.248972000  0.000000000     0.000000000  0.307789664  0.000000000
     0.000000000  0.000000000  3.248972000     0.000000000  0.000000000  0.307789664
  length of vectors
     3.248972000  3.248972000  3.248972000     0.307789664  0.307789664  0.307789664

VASP's OUTCAR for MgAu, relaxed in r2SCAN+rVV10
  FREE ENERGIE OF THE ION-ELECTRON SYSTEM (eV)
  ---------------------------------------------------
  free  energy   TOTEN  =       -54.66645421 eV
  energy  without entropy=      -54.66359936  energy(sigma->0) =      -54.66502679
  in kB       3.61307     3.61307     3.61307    -0.00000     0.00000     0.00000
  external pressure =        3.61 kB  Pullay stress =        0.00 kB
 VOLUME and BASIS-vectors are now :
 -----------------------------------------------------------------------------
  energy-cutoff  :      600.00
  volume of cell :       34.26
      direct lattice vectors                 reciprocal lattice vectors
     3.247843000  0.000000000  0.000000000     0.307896656  0.000000000  0.000000000
     0.000000000  3.247843000  0.000000000     0.000000000  0.307896656  0.000000000
     0.000000000  0.000000000  3.247843000     0.000000000  0.000000000  0.307896656
  length of vectors
     3.247843000  3.247843000  3.247843000     0.307896656  0.307896656  0.307896656

VASP's OUTCAR for KMgH3, relaxed in r2SCAN+D3(BJ)
  FREE ENERGIE OF THE ION-ELECTRON SYSTEM (eV)
  ---------------------------------------------------
  free  energy   TOTEN  =       -25.14066965 eV
  energy  without entropy=      -25.14066965  energy(sigma->0) =      -25.14066965
 Edisp (eV)   -0.36275
  in kB      -2.03557    -2.03557    -2.03557     0.00000    -0.00000     0.00000
  external pressure =       -2.04 kB  Pullay stress =        0.00 kB
 VOLUME and BASIS-vectors are now :
 -----------------------------------------------------------------------------
  energy-cutoff  :      600.00
  volume of cell :       61.81
      direct lattice vectors                 reciprocal lattice vectors
     3.953767315  0.000000000  0.000000000     0.252923331  0.000000000  0.000000000
     0.000000000  3.953767315  0.000000000     0.000000000  0.252923331  0.000000000
     0.000000000  0.000000000  3.953767315     0.000000000  0.000000000  0.252923331
  length of vectors
     3.953767315  3.953767315  3.953767315     0.252923331  0.252923331  0.252923331

VASP's OUTCAR for KMgH3, relaxed in r2SCAN+D4
  FREE ENERGIE OF THE ION-ELECTRON SYSTEM (eV)
  ---------------------------------------------------
  free  energy   TOTEN  =       -24.99018540 eV
  energy  without entropy=      -24.99018540  energy(sigma->0) =      -24.99018540
  Edisp (eV):   -0.20853
  in kB      -1.95861    -1.95861    -1.95861     0.00000    -0.00000     0.00000
  external pressure =       -1.96 kB  Pullay stress =        0.00 kB
 VOLUME and BASIS-vectors are now :
 -----------------------------------------------------------------------------
  energy-cutoff  :      600.00
  volume of cell :       62.57
      direct lattice vectors                 reciprocal lattice vectors
     3.970040703  0.000000000  0.000000000     0.251886586  0.000000000  0.000000000
     0.000000000  3.970040703  0.000000000     0.000000000  0.251886586  0.000000000
     0.000000000  0.000000000  3.970040703     0.000000000  0.000000000  0.251886586
  length of vectors
     3.970040703  3.970040703  3.970040703     0.251886586  0.251886586  0.251886586

VASP's OUTCAR for KMgH3, relaxed in r2SCAN+rVV10
  FREE ENERGIE OF THE ION-ELECTRON SYSTEM (eV)
  ---------------------------------------------------
  free  energy   TOTEN  =       -24.33019804 eV
  energy  without entropy=      -24.33019804  energy(sigma->0) =      -24.33019804
  in kB      -2.06793    -2.06793    -2.06793     0.00000    -0.00000     0.00000
  external pressure =       -2.07 kB  Pullay stress =        0.00 kB
 VOLUME and BASIS-vectors are now :
 -----------------------------------------------------------------------------
  energy-cutoff  :      600.00
  volume of cell :       62.68
      direct lattice vectors                 reciprocal lattice vectors
     3.972213527 -0.000000000  0.000000000     0.251748803  0.000000000  0.000000000
     0.000000000  3.972213527  0.000000000     0.000000000  0.251748803 -0.000000000
     0.000000000  0.000000000  3.972213527    -0.000000000  0.000000000  0.251748803
  length of vectors
     3.972213527  3.972213527  3.972213527     0.251748803  0.251748803  0.251748803

VASP's OUTCAR for RbMgH3, relaxed in r2SCAN+D3(BJ)
  FREE ENERGIE OF THE ION-ELECTRON SYSTEM (eV)
  ---------------------------------------------------
  free  energy   TOTEN  =      -196.19068767 eV
  energy  without entropy=     -196.19068767  energy(sigma->0) =     -196.19068767
 Edisp (eV)   -2.05239
  in kB      -1.76706    -1.76706    -1.65116     0.00000     0.00000     0.00000
  external pressure =       -1.73 kB  Pullay stress =        0.00 kB
 VOLUME and BASIS-vectors are now :
 -----------------------------------------------------------------------------
  energy-cutoff  :      600.00
  volume of cell :      416.86
      direct lattice vectors                 reciprocal lattice vectors
     5.832792847  0.000000000  0.000000000     0.171444457  0.098983503 -0.000000000
    -2.916396424  5.051346781  0.000000000    -0.000000000  0.197967006  0.000000000
     0.000000000  0.000000000 14.148247077     0.000000000 -0.000000000  0.070680134
  length of vectors
     5.832792847  5.832792847 14.148247077     0.197967006  0.197967006  0.070680134

VASP's OUTCAR for RbMgH3, relaxed in r2SCAN+D4
  FREE ENERGIE OF THE ION-ELECTRON SYSTEM (eV)
  ---------------------------------------------------
  free  energy   TOTEN  =      -195.44675548 eV
  energy  without entropy=     -195.44675548  energy(sigma->0) =     -195.44675548
  Edisp (eV):   -1.28980
  in kB      -1.80331    -1.80331    -1.73115    -0.00000     0.00000    -0.00000
  external pressure =       -1.78 kB  Pullay stress =        0.00 kB
 VOLUME and BASIS-vectors are now :
 -----------------------------------------------------------------------------
  energy-cutoff  :      600.00
  volume of cell :      421.49
      direct lattice vectors                 reciprocal lattice vectors
     5.855100568  0.000000000  0.000000000     0.170791259  0.098606380 -0.000000000
    -2.927550284  5.070665833  0.000000000    -0.000000000  0.197212759  0.000000000
     0.000000000  0.000000000 14.196875256     0.000000000 -0.000000000  0.070438035
  length of vectors
     5.855100568  5.855100568 14.196875256     0.197212759  0.197212759  0.070438035

VASP's OUTCAR for RbMgH3, relaxed in r2SCAN+rVV10
  FREE ENERGIE OF THE ION-ELECTRON SYSTEM (eV)
  ---------------------------------------------------
  free  energy   TOTEN  =      -191.57681770 eV
  energy  without entropy=     -191.57681770  energy(sigma->0) =     -191.57681770
  in kB      -1.98717    -1.98717    -1.93573     0.00000    -0.00000     0.00000
  external pressure =       -1.97 kB  Pullay stress =        0.00 kB
 VOLUME and BASIS-vectors are now :
 -----------------------------------------------------------------------------
  energy-cutoff  :      600.00
  volume of cell :      421.33
      direct lattice vectors                 reciprocal lattice vectors
     5.853213837  0.000000000  0.000000000     0.170846312  0.098638164 -0.000000000
    -2.926606918  5.069031876  0.000000000    -0.000000000  0.197276329  0.000000000
     0.000000000  0.000000000 14.200621359     0.000000000 -0.000000000  0.070419454
  length of vectors
     5.853213837  5.853213837 14.200621359     0.197276329  0.197276329  0.070419454

VASP's OUTCAR for H, relaxed in r2SCAN+D3(BJ)
  FREE ENERGIE OF THE ION-ELECTRON SYSTEM (eV)
  ---------------------------------------------------
  free  energy   TOTEN  =       -13.84333649 eV
  energy  without entropy=      -13.84333649  energy(sigma->0) =      -13.84333649
 Edisp (eV)   -0.03593
  in kB      -3.70130    -3.92055    -3.82034     0.00000     0.00000     0.00000
  external pressure =       -3.81 kB  Pullay stress =        0.00 kB
 VOLUME and BASIS-vectors are now :
 -----------------------------------------------------------------------------
  energy-cutoff  :      600.00
  volume of cell :       50.42
      direct lattice vectors                 reciprocal lattice vectors
     2.349623352 -2.298192887  0.000000000     0.212800064 -0.217562243  0.000000000
     2.349623352  2.298192887  0.000000000     0.212800064  0.217562243 -0.000000000
     0.000000000  0.000000000  4.668732395    -0.000000000  0.000000000  0.214190901
  length of vectors
     3.286703583  3.286703583  4.668732395     0.304330736  0.304330736  0.214190901

VASP's OUTCAR for H, relaxed in r2SCAN+D4
  FREE ENERGIE OF THE ION-ELECTRON SYSTEM (eV)
  ---------------------------------------------------
  free  energy   TOTEN  =       -13.83898799 eV
  energy  without entropy=      -13.83898799  energy(sigma->0) =      -13.83898799
  Edisp (eV):   -0.03030
  in kB      -3.67365    -3.79391    -3.73899     0.00000    -0.00000     0.00000
  external pressure =       -3.74 kB  Pullay stress =        0.00 kB
 VOLUME and BASIS-vectors are now :
 -----------------------------------------------------------------------------
  energy-cutoff  :      600.00
  volume of cell :       52.64
      direct lattice vectors                 reciprocal lattice vectors
     2.390628348 -2.323940080  0.000000000     0.209150034 -0.215151847  0.000000000
     2.390628348  2.323940080  0.000000000     0.209150034  0.215151847 -0.000000000
     0.000000000  0.000000000  4.737490745    -0.000000000  0.000000000  0.211082207
  length of vectors
     3.334036801  3.334036801  4.737490745     0.300056751  0.300056751  0.211082207

VASP's OUTCAR for H, relaxed in r2SCAN+rVV10
  FREE ENERGIE OF THE ION-ELECTRON SYSTEM (eV)
  ---------------------------------------------------
  free  energy   TOTEN  =       -13.65719165 eV
  energy  without entropy=      -13.65719165  energy(sigma->0) =      -13.65719165
  in kB      -3.57773    -3.99369    -3.81345     0.00000     0.00000     0.00000
  external pressure =       -3.79 kB  Pullay stress =        0.00 kB
 VOLUME and BASIS-vectors are now :
 -----------------------------------------------------------------------------
  energy-cutoff  :      600.00
  volume of cell :       47.46
      direct lattice vectors                 reciprocal lattice vectors
     2.287433785 -2.266996687  0.000000000     0.218585562 -0.220556123  0.000000000
     2.287433785  2.266996687  0.000000000     0.218585562  0.220556123 -0.000000000
     0.000000000  0.000000000  4.575824533    -0.000000000  0.000000000  0.218539848
  length of vectors
     3.220501094  3.220501094  4.575824533     0.310523190  0.310523190  0.218539848

VASP's OUTCAR for H2 gas, relaxed in r2SCAN+D3(BJ)
  FREE ENERGIE OF THE ION-ELECTRON SYSTEM (eV)
  ---------------------------------------------------
  free  energy   TOTEN  =        -6.90710176 eV
  energy  without entropy=       -6.90710176  energy(sigma->0) =       -6.90710176
 Edisp (eV)   -0.00060
  in kB      -0.06120    -0.06067    -0.05795     0.00000     0.00003     0.00007
  external pressure =       -0.06 kB  Pullay stress =        0.00 kB
 VOLUME and BASIS-vectors are now :
 -----------------------------------------------------------------------------
  energy-cutoff  :      600.00
  volume of cell :     1541.11
      direct lattice vectors                 reciprocal lattice vectors
    11.018440000  0.000000000  0.000000000     0.090756949 -0.000000000 -0.000000000
     0.000000000 11.334060000  0.000000000    -0.000000000  0.088229637 -0.000000000
     0.000000000  0.000000000 12.340380000     0.000000000 -0.000000000  0.081034782
  length of vectors
    11.018440000 11.334060000 12.340380000     0.090756949  0.088229637  0.081034782

VASP's OUTCAR for H2 gas, relaxed in r2SCAN+D4
  FREE ENERGIE OF THE ION-ELECTRON SYSTEM (eV)
  ---------------------------------------------------
  free  energy   TOTEN  =        -6.90701610 eV
  energy  without entropy=       -6.90701610  energy(sigma->0) =       -6.90701610
  Edisp (eV):   -0.00051
  in kB      -0.06120    -0.06067    -0.05812     0.00000     0.00004     0.00007
  external pressure =       -0.06 kB  Pullay stress =        0.00 kB
 VOLUME and BASIS-vectors are now :
 -----------------------------------------------------------------------------
  energy-cutoff  :      600.00
  volume of cell :     1541.11
      direct lattice vectors                 reciprocal lattice vectors
    11.018440000  0.000000000  0.000000000     0.090756949 -0.000000000 -0.000000000
     0.000000000 11.334060000  0.000000000    -0.000000000  0.088229637 -0.000000000
     0.000000000  0.000000000 12.340380000     0.000000000 -0.000000000  0.081034782
  length of vectors
    11.018440000 11.334060000 12.340380000     0.090756949  0.088229637  0.081034782

VASP's OUTCAR for H2 gas, relaxed in r2SCAN+rVV10
  FREE ENERGIE OF THE ION-ELECTRON SYSTEM (eV)
  ---------------------------------------------------
  free  energy   TOTEN  =        -6.81662067 eV
  energy  without entropy=       -6.81662067  energy(sigma->0) =       -6.81662067
  in kB      -0.06125    -0.06071    -0.05633    -0.00000    -0.00005     0.00012
  external pressure =       -0.06 kB  Pullay stress =        0.00 kB
 VOLUME and BASIS-vectors are now :
 -----------------------------------------------------------------------------
  energy-cutoff  :      600.00
  volume of cell :     1541.11
      direct lattice vectors                 reciprocal lattice vectors
    11.018440000  0.000000000 -0.000000000     0.090756949 -0.000000000 -0.000000000
     0.000000000 11.334060000  0.000000000    -0.000000000  0.088229637 -0.000000000
     0.000000000  0.000000000 12.340380000     0.000000000 -0.000000000  0.081034782
  length of vectors
    11.018440000 11.334060000 12.340380000     0.090756949  0.088229637  0.081034782

VASP's OUTCAR for Mg2Au, relaxed in r2SCAN+D3(BJ)
  FREE ENERGIE OF THE ION-ELECTRON SYSTEM (eV)
  ---------------------------------------------------
  free  energy   TOTEN  =      -241.38249074 eV
  energy  without entropy=     -241.35542774  energy(sigma->0) =     -241.36895924
 Edisp (eV)   -2.45498
  in kB       1.19795    -8.17852     6.26160     0.00000     0.00000     0.00000
  external pressure =       -0.24 kB  Pullay stress =        0.00 kB
 VOLUME and BASIS-vectors are now :
 -----------------------------------------------------------------------------
  energy-cutoff  :      600.00
  volume of cell :      218.91
      direct lattice vectors                 reciprocal lattice vectors
     0.000000000 -4.507346096  0.000000000    -0.000000000 -0.221860043 -0.000000000
    -5.869456019  0.000000000  0.000000000    -0.170373540 -0.000000000 -0.000000000
     0.000000000  0.000000000 -8.274568934    -0.000000000 -0.000000000 -0.120852217
  length of vectors
     4.507346096  5.869456019  8.274568934     0.221860043  0.170373540  0.120852217

VASP's OUTCAR for Mg2Au, relaxed in r2SCAN+D4
  FREE ENERGIE OF THE ION-ELECTRON SYSTEM (eV)
  ---------------------------------------------------
  free  energy   TOTEN  =      -239.94373748 eV
  energy  without entropy=     -239.91723738  energy(sigma->0) =     -239.93048743
  Edisp (eV):   -0.98183
  in kB       2.96200    -8.06098     6.65896     0.00000     0.00000     0.00000
  external pressure =        0.52 kB  Pullay stress =        0.00 kB
 VOLUME and BASIS-vectors are now :
 -----------------------------------------------------------------------------
  energy-cutoff  :      600.00
  volume of cell :      222.36
      direct lattice vectors                 reciprocal lattice vectors
     0.000000000 -4.515951166  0.000000000     0.000000000 -0.221437293  0.000000000
    -5.918186276  0.000000000  0.000000000    -0.168970687  0.000000000  0.000000000
     0.000000000  0.000000000 -8.319791508     0.000000000  0.000000000 -0.120195320
  length of vectors
     4.515951166  5.918186276  8.319791508     0.221437293  0.168970687  0.120195320

VASP's OUTCAR for Mg2Au, relaxed in r2SCAN+rVV10
  FREE ENERGIE OF THE ION-ELECTRON SYSTEM (eV)
  ---------------------------------------------------
  free  energy   TOTEN  =      -235.88727136 eV
  energy  without entropy=     -235.86031114  energy(sigma->0) =     -235.87379125
  in kB       1.51790    -8.90192     5.49368    -0.00000     0.00000     0.00000
  external pressure =       -0.63 kB  Pullay stress =        0.00 kB
 VOLUME and BASIS-vectors are now :
 -----------------------------------------------------------------------------
  energy-cutoff  :      600.00
  volume of cell :      222.51
      direct lattice vectors                 reciprocal lattice vectors
     0.000000000 -4.521392867  0.000000000    -0.000000000 -0.221170783 -0.000000000
    -5.916599497  0.000000000  0.000000000    -0.169016003 -0.000000000 -0.000000000
     0.000000000  0.000000000 -8.317822750    -0.000000000 -0.000000000 -0.120223769
  length of vectors
     4.521392867  5.916599497  8.317822750     0.221170783  0.169016003  0.120223769

VASP's OUTCAR for K2MgH4, relaxed in r2SCAN+D3(BJ)
  FREE ENERGIE OF THE ION-ELECTRON SYSTEM (eV)
  ---------------------------------------------------
  free  energy   TOTEN  =       -37.83440348 eV
  energy  without entropy=      -37.83440348  energy(sigma->0) =      -37.83440348
 Edisp (eV)   -0.47167
  in kB      -1.64848    -1.64848    -1.66648     0.00000    -0.00000    -0.00000
  external pressure =       -1.65 kB  Pullay stress =        0.00 kB
 VOLUME and BASIS-vectors are now :
 -----------------------------------------------------------------------------
  energy-cutoff  :      600.00
  volume of cell :      105.39
      direct lattice vectors                 reciprocal lattice vectors
     0.000000000 -3.969628588 -0.000000000     0.000000000 -0.251912736  0.074757396
    -3.969628588  0.000000000  0.000000000    -0.251912736  0.000000000 -0.074757396
     1.984814294 -1.984814294 -6.688301479    -0.000000000  0.000000000 -0.149514791
  length of vectors
     3.969628588  3.969628588  7.253437270     0.262771184  0.262771184  0.149514791

VASP's OUTCAR for K2MgH4, relaxed in r2SCAN+D4
  FREE ENERGIE OF THE ION-ELECTRON SYSTEM (eV)
  ---------------------------------------------------
  free  energy   TOTEN  =       -37.64051489 eV
  energy  without entropy=      -37.64051489  energy(sigma->0) =      -37.64051489
  Edisp (eV):   -0.27260
  in kB      -1.76456    -1.76456    -1.76970     0.00000    -0.00000     0.00000
  external pressure =       -1.77 kB  Pullay stress =        0.00 kB
 VOLUME and BASIS-vectors are now :
 -----------------------------------------------------------------------------
  energy-cutoff  :      600.00
  volume of cell :      106.94
      direct lattice vectors                 reciprocal lattice vectors
     0.000000000 -3.987736705 -0.000000000     0.000000000 -0.250768813  0.074347771
    -3.987736705  0.000000000  0.000000000    -0.250768813  0.000000000 -0.074347771
     1.993868353 -1.993868353 -6.725151161    -0.000000000  0.000000000 -0.148695542
  length of vectors
     3.987736705  3.987736705  7.292371367     0.261558002  0.261558002  0.148695542

VASP's OUTCAR for K2MgH4, relaxed in r2SCAN+rVV10
  FREE ENERGIE OF THE ION-ELECTRON SYSTEM (eV)
  ---------------------------------------------------
  free  energy   TOTEN  =       -36.59194156 eV
  energy  without entropy=      -36.59194156  energy(sigma->0) =      -36.59194156
  in kB      -1.66369    -1.66369    -1.66022     0.00000     0.00000    -0.00000
  external pressure =       -1.66 kB  Pullay stress =        0.00 kB
 VOLUME and BASIS-vectors are now :
 -----------------------------------------------------------------------------
  energy-cutoff  :      600.00
  volume of cell :      106.71
      direct lattice vectors                 reciprocal lattice vectors
    -3.985664942 -0.000000000  0.000000000    -0.250899164  0.000000000 -0.074430644
    -0.000000000  3.985664942  0.000000000    -0.000000000  0.250899164 -0.074430644
     1.992832471 -1.992832471 -6.717663191    -0.000000000  0.000000000 -0.148861289
  length of vectors
     3.985664942  3.985664942  7.284899536     0.261706536  0.261706536  0.148861289

VASP's OUTCAR for Rb3MgH5, relaxed in r2SCAN+D3(BJ)
  FREE ENERGIE OF THE ION-ELECTRON SYSTEM (eV)
  ---------------------------------------------------
  free  energy   TOTEN  =      -146.17626154 eV
  energy  without entropy=     -146.17626154  energy(sigma->0) =     -146.17626154
 Edisp (eV)   -1.02620
  in kB      -1.19367    -1.19367    -1.19401     0.00000    -0.00000     0.00000
  external pressure =       -1.19 kB  Pullay stress =        0.00 kB
 VOLUME and BASIS-vectors are now :
 -----------------------------------------------------------------------------
  energy-cutoff  :      600.00
  volume of cell :      371.15
      direct lattice vectors                 reciprocal lattice vectors
     0.000000000 -7.798123242  0.000000000    -0.000000000 -0.128235983  0.081921225
    -7.798123242  0.000000000 -0.000000000    -0.128235983  0.000000000 -0.081921225
     3.899061621 -3.899061621 -6.103424367     0.000000000  0.000000000 -0.163842450
  length of vectors
     7.798123242  7.798123242  8.225396772     0.152169492  0.152169492  0.163842450

VASP's OUTCAR for Rb3MgH5, relaxed in r2SCAN+D4
  FREE ENERGIE OF THE ION-ELECTRON SYSTEM (eV)
  ---------------------------------------------------
  free  energy   TOTEN  =      -145.90237763 eV
  energy  without entropy=     -145.90237763  energy(sigma->0) =     -145.90237763
  Edisp (eV):   -0.74369
  in kB      -1.05838    -1.05838    -1.07039     0.00000     0.00000     0.00000
  external pressure =       -1.06 kB  Pullay stress =        0.00 kB
 VOLUME and BASIS-vectors are now :
 -----------------------------------------------------------------------------
  energy-cutoff  :      600.00
  volume of cell :      374.97
      direct lattice vectors                 reciprocal lattice vectors
     0.000000000 -7.829364047  0.000000000    -0.000000000 -0.127724295  0.081738748
    -7.829364047  0.000000000 -0.000000000    -0.127724295  0.000000000 -0.081738748
     3.914682024 -3.914682024 -6.117049894     0.000000000  0.000000000 -0.163477496
  length of vectors
     7.829364047  7.829364047  8.250319394     0.151640095  0.151640095  0.163477496

VASP's OUTCAR for Rb3MgH5, relaxed in r2SCAN+rVV10
  FREE ENERGIE OF THE ION-ELECTRON SYSTEM (eV)
  ---------------------------------------------------
  free  energy   TOTEN  =      -143.03078446 eV
  energy  without entropy=     -143.03078446  energy(sigma->0) =     -143.03078446
  in kB      -1.11479    -1.11479    -1.07900     0.00000     0.00000    -0.00000
  external pressure =       -1.10 kB  Pullay stress =        0.00 kB
 VOLUME and BASIS-vectors are now :
 -----------------------------------------------------------------------------
  energy-cutoff  :      600.00
  volume of cell :      372.38
      direct lattice vectors                 reciprocal lattice vectors
    -0.000000000 -7.805832225  0.000000000    -0.000000000 -0.128109338  0.081813707
    -7.805832225 -0.000000000 -0.000000000    -0.128109338  0.000000000 -0.081813707
     3.902916113 -3.902916113 -6.111445366     0.000000000 -0.000000000 -0.163627414
  length of vectors
     7.805832225  7.805832225  8.235002904     0.152004885  0.152004885  0.163627414

VASP's OUTCAR for Mg3Au, relaxed in r2SCAN+D3(BJ)
  FREE ENERGIE OF THE ION-ELECTRON SYSTEM (eV)
  ---------------------------------------------------
  free  energy   TOTEN  =      -388.84912254 eV
  energy  without entropy=     -388.80497659  energy(sigma->0) =     -388.82704957
 Edisp (eV)   -4.42504
  in kB      -1.60949    -1.60949     3.30634     0.00000    -0.00000    -0.00000
  external pressure =        0.03 kB  Pullay stress =        0.00 kB
 VOLUME and BASIS-vectors are now :
 -----------------------------------------------------------------------------
  energy-cutoff  :      600.00
  volume of cell :      463.65
      direct lattice vectors                 reciprocal lattice vectors
     7.980072868  0.000000000  0.000000000     0.125312139  0.072348997 -0.000000000
    -3.990036434  6.910945828  0.000000000     0.000000000  0.144697994  0.000000000
     0.000000000  0.000000000  8.407143660     0.000000000 -0.000000000  0.118946463
  length of vectors
     7.980072868  7.980072868  8.407143660     0.144697994  0.144697994  0.118946463

VASP's OUTCAR for Mg3Au, relaxed in r2SCAN+D4
  FREE ENERGIE OF THE ION-ELECTRON SYSTEM (eV)
  ---------------------------------------------------
  free  energy   TOTEN  =      -386.09492170 eV
  energy  without entropy=     -386.04986109  energy(sigma->0) =     -386.07239139
  Edisp (eV):   -1.62234
  in kB      -1.58005    -1.58005     3.22519     0.00000     0.00000    -0.00000
  external pressure =        0.02 kB  Pullay stress =        0.00 kB
 VOLUME and BASIS-vectors are now :
 -----------------------------------------------------------------------------
  energy-cutoff  :      600.00
  volume of cell :      470.64
      direct lattice vectors                 reciprocal lattice vectors
     8.019746698  0.000000000  0.000000000     0.124692218  0.071991085 -0.000000000
    -4.009873349  6.945304373  0.000000000     0.000000000  0.143982171  0.000000000
     0.000000000  0.000000000  8.449561637     0.000000000 -0.000000000  0.118349335
  length of vectors
     8.019746698  8.019746698  8.449561637     0.143982171  0.143982171  0.118349335

VASP's OUTCAR for Mg3Au, relaxed in r2SCAN+rVV10
  FREE ENERGIE OF THE ION-ELECTRON SYSTEM (eV)
  ---------------------------------------------------
  free  energy   TOTEN  =      -379.06224427 eV
  energy  without entropy=     -379.01695034  energy(sigma->0) =     -379.03959731
  in kB      -0.68681    -0.68681     1.59016    -0.00000    -0.00000    -0.00000
  external pressure =        0.07 kB  Pullay stress =        0.00 kB
 VOLUME and BASIS-vectors are now :
 -----------------------------------------------------------------------------
  energy-cutoff  :      600.00
  volume of cell :      470.74
      direct lattice vectors                 reciprocal lattice vectors
     8.012444884  0.000000000  0.000000000     0.124805851  0.072056692 -0.000000000
    -4.006222442  6.938980816  0.000000000    -0.000000000  0.144113383  0.000000000
     0.000000000  0.000000000  8.466853031     0.000000000 -0.000000000  0.118107636
  length of vectors
     8.012444884  8.012444884  8.466853031     0.144113383  0.144113383  0.118107636

VASP's OUTCAR for Rb, relaxed in r2SCAN+D3(BJ)
  FREE ENERGIE OF THE ION-ELECTRON SYSTEM (eV)
  ---------------------------------------------------
  free  energy   TOTEN  =       -16.20506706 eV
  energy  without entropy=      -16.20140644  energy(sigma->0) =      -16.20323675
 Edisp (eV)   -0.04661
  in kB       0.34558     0.34558     0.34558    -0.00000     0.00000    -0.00000
  external pressure =        0.35 kB  Pullay stress =        0.00 kB
 VOLUME and BASIS-vectors are now :
 -----------------------------------------------------------------------------
  energy-cutoff  :      600.00
  volume of cell :       91.59
      direct lattice vectors                 reciprocal lattice vectors
    -0.000000000  3.577772950  3.577772950    -0.139751741  0.139751741  0.139751741
     3.577772950  0.000000000  3.577772950     0.139751741 -0.139751741  0.139751741
     3.577772950  3.577772950  0.000000000     0.139751741  0.139751741 -0.139751741
  length of vectors
     5.059735030  5.059735030  5.059735030     0.242057116  0.242057116  0.242057116

VASP's OUTCAR for Rb, relaxed in r2SCAN+D4
  FREE ENERGIE OF THE ION-ELECTRON SYSTEM (eV)
  ---------------------------------------------------
  free  energy   TOTEN  =       -16.18022912 eV
  energy  without entropy=      -16.17654931  energy(sigma->0) =      -16.17838922
  Edisp (eV):   -0.02083
  in kB       0.32864     0.32864     0.32864    -0.00000     0.00000    -0.00000
  external pressure =        0.33 kB  Pullay stress =        0.00 kB
 VOLUME and BASIS-vectors are now :
 -----------------------------------------------------------------------------
  energy-cutoff  :      600.00
  volume of cell :       93.07
      direct lattice vectors                 reciprocal lattice vectors
    -0.000000000  3.596897634  3.596897634    -0.139008682  0.139008682  0.139008682
     3.596897634  0.000000000  3.596897634     0.139008682 -0.139008682  0.139008682
     3.596897634  3.596897634 -0.000000000     0.139008682  0.139008682 -0.139008682
  length of vectors
     5.086781417  5.086781417  5.086781417     0.240770100  0.240770100  0.240770100

VASP's OUTCAR for Rb, relaxed in r2SCAN+rVV10
  FREE ENERGIE OF THE ION-ELECTRON SYSTEM (eV)
  ---------------------------------------------------
  free  energy   TOTEN  =       -15.86496628 eV
  energy  without entropy=      -15.86129595  energy(sigma->0) =      -15.86313111
  in kB      -0.14734    -0.14734    -0.14734    -0.00000     0.00000    -0.00000
  external pressure =       -0.15 kB  Pullay stress =        0.00 kB
 VOLUME and BASIS-vectors are now :
 -----------------------------------------------------------------------------
  energy-cutoff  :      600.00
  volume of cell :       93.01
      direct lattice vectors                 reciprocal lattice vectors
    -0.000000000  3.596069592  3.596069592    -0.139040691  0.139040691  0.139040691
     3.596069592  0.000000000  3.596069592     0.139040691 -0.139040691  0.139040691
     3.596069592  3.596069592 -0.000000000     0.139040691  0.139040691 -0.139040691
  length of vectors
     5.085610388  5.085610388  5.085610388     0.240825541  0.240825541  0.240825541

